# A comparison of methods: ErAs3O9

The nominal charges in ErAs3O9 are Er +3, As +5 and O -2.

VASP's OUTCAR for polymorph S12, relaxed in r2SCAN+D3(BJ)
  FREE ENERGIE OF THE ION-ELECTRON SYSTEM (eV)
  ---------------------------------------------------
  free  energy   TOTEN  =      -627.44175268 eV
  energy  without entropy=     -627.44175268  energy(sigma->0) =     -627.44175268
 Edisp (eV)   -3.53402
  in kB      -2.32433    -2.41166    -2.25835     0.00000     0.00000     0.00000
  external pressure =       -2.33 kB  Pullay stress =        0.00 kB
 VOLUME and BASIS-vectors are now :
 -----------------------------------------------------------------------------
  energy-cutoff  :      600.00
  volume of cell :      807.47
      direct lattice vectors                 reciprocal lattice vectors
     0.000000000  7.153338609  0.000000000     0.000000000  0.139794864  0.000000000
     0.000000000  0.000000000  9.966761423     0.000000000  0.000000000  0.100333494
    11.325662032  0.000000000  0.000000000     0.088295059  0.000000000  0.000000000
  length of vectors
     7.153338609  9.966761423 11.325662032     0.139794864  0.100333494  0.088295059

VASP's OUTCAR for polymorph S12, relaxed in r2SCAN+D4
  FREE ENERGIE OF THE ION-ELECTRON SYSTEM (eV)
  ---------------------------------------------------
  free  energy   TOTEN  =      -627.42532416 eV
  energy  without entropy=     -627.42532416  energy(sigma->0) =     -627.42532416
  Edisp (eV):   -3.51516
  in kB      -2.31042    -2.41740    -2.31977     0.00000     0.00000     0.00000
  external pressure =       -2.35 kB  Pullay stress =        0.00 kB
 VOLUME and BASIS-vectors are now :
 -----------------------------------------------------------------------------
  energy-cutoff  :      600.00
  volume of cell :      808.06
      direct lattice vectors                 reciprocal lattice vectors
     0.000000000  7.155076988  0.000000000     0.000000000  0.139760900  0.000000000
     0.000000000  0.000000000  9.968521364     0.000000000  0.000000000  0.100315780
    11.329140908  0.000000000  0.000000000     0.088267946  0.000000000  0.000000000
  length of vectors
     7.155076988  9.968521364 11.329140908     0.139760900  0.100315780  0.088267946

VASP's OUTCAR for polymorph S12, relaxed in r2SCAN+rVV10
  FREE ENERGIE OF THE ION-ELECTRON SYSTEM (eV)
  ---------------------------------------------------
  free  energy   TOTEN  =      -609.92344792 eV
  energy  without entropy=     -609.92344792  energy(sigma->0) =     -609.92344792
  in kB      -2.48794    -2.69942    -2.57104     0.00000     0.00000     0.00000
  external pressure =       -2.59 kB  Pullay stress =        0.00 kB
 VOLUME and BASIS-vectors are now :
 -----------------------------------------------------------------------------
  energy-cutoff  :      600.00
  volume of cell :      803.57
      direct lattice vectors                 reciprocal lattice vectors
     0.000000000  7.142140193  0.000000000     0.000000000  0.140014054  0.000000000
     0.000000000  0.000000000  9.945613428     0.000000000  0.000000000  0.100546840
    11.312661521  0.000000000  0.000000000     0.088396528  0.000000000  0.000000000
  length of vectors
     7.142140193  9.945613428 11.312661521     0.140014054  0.100546840  0.088396528

VASP's OUTCAR for polymorph S2, relaxed in r2SCAN+D3(BJ)
  FREE ENERGIE OF THE ION-ELECTRON SYSTEM (eV)
  ---------------------------------------------------
  free  energy   TOTEN  =      -314.62147139 eV
  energy  without entropy=     -314.62147139  energy(sigma->0) =     -314.62147139
 Edisp (eV)   -2.41572
  in kB      -2.09947    -2.09947    -1.88236     0.00000    -0.00000     0.00000
  external pressure =       -2.03 kB  Pullay stress =        0.00 kB
 VOLUME and BASIS-vectors are now :
 -----------------------------------------------------------------------------
  energy-cutoff  :      600.00
  volume of cell :      294.56
      direct lattice vectors                 reciprocal lattice vectors
     0.000000000  0.000000000  4.874529511     0.000000000  0.000000000  0.205148004
     8.353283706 -0.000000000  0.000000000     0.119713401  0.069116564  0.000000000
    -4.176641853  7.234155895  0.000000000     0.000000000  0.138233128  0.000000000
  length of vectors
     4.874529511  8.353283706  8.353283706     0.205148004  0.138233128  0.138233128

VASP's OUTCAR for polymorph S2, relaxed in r2SCAN+D4
  FREE ENERGIE OF THE ION-ELECTRON SYSTEM (eV)
  ---------------------------------------------------
  free  energy   TOTEN  =      -314.55203927 eV
  energy  without entropy=     -314.55203927  energy(sigma->0) =     -314.55203927
  Edisp (eV):   -2.34456
  in kB      -2.03713    -2.03713    -1.76336     0.00000    -0.00000    -0.00000
  external pressure =       -1.95 kB  Pullay stress =        0.00 kB
 VOLUME and BASIS-vectors are now :
 -----------------------------------------------------------------------------
  energy-cutoff  :      600.00
  volume of cell :      294.78
      direct lattice vectors                 reciprocal lattice vectors
     0.000000000  0.000000000  4.876543576     0.000000000  0.000000000  0.205063276
     8.354599783 -0.000000000  0.000000000     0.119694543  0.069105676  0.000000000
    -4.177299891  7.235295650  0.000000000     0.000000000  0.138211353  0.000000000
  length of vectors
     4.876543576  8.354599783  8.354599783     0.205063276  0.138211353  0.138211353

VASP's OUTCAR for polymorph S2, relaxed in r2SCAN+rVV10
  FREE ENERGIE OF THE ION-ELECTRON SYSTEM (eV)
  ---------------------------------------------------
  free  energy   TOTEN  =      -306.18672502 eV
  energy  without entropy=     -306.18672502  energy(sigma->0) =     -306.18672502
  in kB      -1.76808    -1.76808    -1.97783    -0.00000     0.00000     0.00000
  external pressure =       -1.84 kB  Pullay stress =        0.00 kB
 VOLUME and BASIS-vectors are now :
 -----------------------------------------------------------------------------
  energy-cutoff  :      600.00
  volume of cell :      294.36
      direct lattice vectors                 reciprocal lattice vectors
     0.000000000  0.000000000  4.870926639    -0.000000000 -0.000000000  0.205299746
     8.353548163 -0.000000000  0.000000000     0.119709611  0.069114376 -0.000000000
    -4.176774081  7.234384921  0.000000000     0.000000000  0.138228752 -0.000000000
  length of vectors
     4.870926639  8.353548163  8.353548163     0.205299746  0.138228752  0.138228752

VASP's OUTCAR for polymorph S1, relaxed in r2SCAN+D3(BJ)
  FREE ENERGIE OF THE ION-ELECTRON SYSTEM (eV)
  ---------------------------------------------------
  free  energy   TOTEN  =      -314.62522807 eV
  energy  without entropy=     -314.62522807  energy(sigma->0) =     -314.62522807
 Edisp (eV)   -2.40063
  in kB      -2.35068    -2.35068    -1.98546     0.00000     0.00000     0.00000
  external pressure =       -2.23 kB  Pullay stress =        0.00 kB
 VOLUME and BASIS-vectors are now :
 -----------------------------------------------------------------------------
  energy-cutoff  :      600.00
  volume of cell :      296.33
      direct lattice vectors                 reciprocal lattice vectors
     4.178317226  2.412352575  4.899843339     0.119665399  0.069088851  0.068029386
    -4.178317226  2.412352575  4.899843339    -0.119665399  0.069088851  0.068029386
    -0.000000000 -4.824705150  4.899843339     0.000000000 -0.138177701  0.068029386
  length of vectors
     6.876499439  6.876499439  6.876499439     0.154016475  0.154016475  0.154016475

VASP's OUTCAR for polymorph S1, relaxed in r2SCAN+D4
  FREE ENERGIE OF THE ION-ELECTRON SYSTEM (eV)
  ---------------------------------------------------
  free  energy   TOTEN  =      -314.55631690 eV
  energy  without entropy=     -314.55631690  energy(sigma->0) =     -314.55631690
  Edisp (eV):   -2.32704
  in kB      -3.55083    -3.55083    -3.35431     0.00000     0.00000    -0.00000
  external pressure =       -3.49 kB  Pullay stress =        0.00 kB
 VOLUME and BASIS-vectors are now :
 -----------------------------------------------------------------------------
  energy-cutoff  :      600.00
  volume of cell :      296.93
      direct lattice vectors                 reciprocal lattice vectors
     4.179521664  2.413047958  4.906984649     0.119630915  0.069068941  0.067930380
    -4.179521664  2.413047958  4.906984649    -0.119630915  0.069068941  0.067930380
     0.000000000 -4.826095916  4.906984649    -0.000000000 -0.138137882  0.067930380
  length of vectors
     6.882564939  6.882564939  6.882564939     0.153937036  0.153937036  0.153937036

VASP's OUTCAR for polymorph S1, relaxed in r2SCAN+rVV10
  FREE ENERGIE OF THE ION-ELECTRON SYSTEM (eV)
  ---------------------------------------------------
  free  energy   TOTEN  =      -306.18357759 eV
  energy  without entropy=     -306.18357759  energy(sigma->0) =     -306.18357759
  in kB      -1.75894    -1.75894    -2.04860     0.00000    -0.00000    -0.00000
  external pressure =       -1.86 kB  Pullay stress =        0.00 kB
 VOLUME and BASIS-vectors are now :
 -----------------------------------------------------------------------------
  energy-cutoff  :      600.00
  volume of cell :      296.21
      direct lattice vectors                 reciprocal lattice vectors
     4.178397086  2.412398682  4.897594893     0.119663112  0.069087530  0.068060618
    -4.178397086  2.412398682  4.897594893    -0.119663112  0.069087530  0.068060618
    -0.000000000 -4.824797364  4.897594893     0.000000000 -0.138175060  0.068060618
  length of vectors
     6.874962207  6.874962207  6.874962207     0.154027903  0.154027903  0.154027903

VASP's OUTCAR for polymorph S13, relaxed in r2SCAN+D3(BJ)
  FREE ENERGIE OF THE ION-ELECTRON SYSTEM (eV)
  ---------------------------------------------------
  free  energy   TOTEN  =      -627.40157144 eV
  energy  without entropy=     -627.40157144  energy(sigma->0) =     -627.40157144
 Edisp (eV)   -3.65792
  in kB      -1.56523    -1.21109    -1.29601    -0.04678     0.13321    -0.00343
  external pressure =       -1.36 kB  Pullay stress =        0.00 kB
 VOLUME and BASIS-vectors are now :
 -----------------------------------------------------------------------------
  energy-cutoff  :      600.00
  volume of cell :      782.44
      direct lattice vectors                 reciprocal lattice vectors
     7.140716990 -0.001621746 -0.009127242     0.140043151  0.000230096  0.000891320
    -0.016457413  9.963019444  0.013791443     0.000025261  0.100368550  0.001929084
    -0.069649834 -0.211361409 10.997858878     0.000116192 -0.000125672  0.090925110
  length of vectors
     7.140723007  9.963042582 11.000110211     0.140046177  0.100387090  0.090925271

VASP's OUTCAR for polymorph S13, relaxed in r2SCAN+D4
  FREE ENERGIE OF THE ION-ELECTRON SYSTEM (eV)
  ---------------------------------------------------
  free  energy   TOTEN  =      -627.37746767 eV
  energy  without entropy=     -627.37746767  energy(sigma->0) =     -627.37746767
  Edisp (eV):   -3.62792
  in kB      -1.81229    -1.48337    -1.52062    -0.05168     0.13579     0.01397
  external pressure =       -1.61 kB  Pullay stress =        0.00 kB
 VOLUME and BASIS-vectors are now :
 -----------------------------------------------------------------------------
  energy-cutoff  :      600.00
  volume of cell :      783.59
      direct lattice vectors                 reciprocal lattice vectors
     7.142742080 -0.002180848 -0.011621663     0.140003857  0.000240628  0.000939326
    -0.017240211  9.967810768  0.016141598     0.000033728  0.100319907  0.001904213
    -0.073481226 -0.208878577 11.005678105     0.000147790 -0.000146881  0.090860388
  length of vectors
     7.142751868  9.967838746 11.007905355     0.140007215  0.100337983  0.090860627

VASP's OUTCAR for polymorph S13, relaxed in r2SCAN+rVV10
  FREE ENERGIE OF THE ION-ELECTRON SYSTEM (eV)
  ---------------------------------------------------
  free  energy   TOTEN  =      -609.93300527 eV
  energy  without entropy=     -609.93300527  energy(sigma->0) =     -609.93300527
  in kB      -2.63470    -2.38284    -1.72266     0.05541     0.28201     0.06315
  external pressure =       -2.25 kB  Pullay stress =        0.00 kB
 VOLUME and BASIS-vectors are now :
 -----------------------------------------------------------------------------
  energy-cutoff  :      600.00
  volume of cell :      774.74
      direct lattice vectors                 reciprocal lattice vectors
     7.126435066  0.007061578  0.033891126     0.140315700  0.000341901  0.001382650
    -0.023838955  9.926420135 -0.035345936    -0.000108003  0.100747112  0.001718423
    -0.107464470 -0.186922203 10.952055006    -0.000434555  0.000324087  0.091308332
  length of vectors
     7.126519152  9.926511690 10.954177166     0.140322929  0.100761825  0.091309942

VASP's OUTCAR for polymorph S3, relaxed in r2SCAN+D3(BJ)
  FREE ENERGIE OF THE ION-ELECTRON SYSTEM (eV)
  ---------------------------------------------------
  free  energy   TOTEN  =      -629.19562273 eV
  energy  without entropy=     -629.19562273  energy(sigma->0) =     -629.19562273
 Edisp (eV)   -4.82035
  in kB      -2.31072    -2.31072    -2.06375    -0.00000     0.00000     0.00000
  external pressure =       -2.23 kB  Pullay stress =        0.00 kB
 VOLUME and BASIS-vectors are now :
 -----------------------------------------------------------------------------
  energy-cutoff  :      600.00
  volume of cell :      590.42
      direct lattice vectors                 reciprocal lattice vectors
    -4.177275493  7.235253391 -0.000000000    -0.119695242  0.069106080  0.034126471
     4.177275493  7.235253391 -0.000000000     0.119695242  0.069106080 -0.068252942
    -4.177275493 -2.411751130 -9.767588657    -0.000000000 -0.000000000 -0.102379414
  length of vectors
     8.354550986  8.354550986 10.893666152     0.142362977  0.154146247  0.102379414

VASP's OUTCAR for polymorph S3, relaxed in r2SCAN+D4
  FREE ENERGIE OF THE ION-ELECTRON SYSTEM (eV)
  ---------------------------------------------------
  free  energy   TOTEN  =      -629.05699396 eV
  energy  without entropy=     -629.05699396  energy(sigma->0) =     -629.05699396
  Edisp (eV):   -4.67818
  in kB      -2.28314    -2.28314    -1.97752    -0.00000     0.00000     0.00000
  external pressure =       -2.18 kB  Pullay stress =        0.00 kB
 VOLUME and BASIS-vectors are now :
 -----------------------------------------------------------------------------
  energy-cutoff  :      600.00
  volume of cell :      590.84
      direct lattice vectors                 reciprocal lattice vectors
    -4.177898469  7.236332417 -0.000000000    -0.119677394  0.069095775  0.034112628
     4.177898469  7.236332417 -0.000000000     0.119677394  0.069095775 -0.068225256
    -4.177898469 -2.412110806 -9.771552469    -0.000000000 -0.000000000 -0.102337884
  length of vectors
     8.355796938  8.355796938 10.897538796     0.142339651  0.154115510  0.102337884

VASP's OUTCAR for polymorph S3, relaxed in r2SCAN+rVV10
  FREE ENERGIE OF THE ION-ELECTRON SYSTEM (eV)
  ---------------------------------------------------
  free  energy   TOTEN  =      -612.32043545 eV
  energy  without entropy=     -612.32043545  energy(sigma->0) =     -612.32043545
  in kB      -2.19112    -2.19112    -2.49596     0.00000    -0.00000     0.00000
  external pressure =       -2.29 kB  Pullay stress =        0.00 kB
 VOLUME and BASIS-vectors are now :
 -----------------------------------------------------------------------------
  energy-cutoff  :      600.00
  volume of cell :      590.21
      direct lattice vectors                 reciprocal lattice vectors
    -4.177451308  7.235557912  0.000000000    -0.119690204  0.069103172  0.034141841
     4.177451308  7.235557912  0.000000000     0.119690204  0.069103172 -0.068283681
    -4.177451308 -2.411852637 -9.763191686    -0.000000000  0.000000000 -0.102425522
  length of vectors
     8.354902616  8.354902616 10.889813794     0.142361015  0.154154644  0.102425522

VASP's OUTCAR for polymorph S15, relaxed in r2SCAN+D3(BJ)
  FREE ENERGIE OF THE ION-ELECTRON SYSTEM (eV)
  ---------------------------------------------------
  free  energy   TOTEN  =      -627.18156016 eV
  energy  without entropy=     -627.18156016  energy(sigma->0) =     -627.18156016
 Edisp (eV)   -3.56705
  in kB      -2.11776    -2.13419    -1.89425    -0.11272    -0.08354     0.06555
  external pressure =       -2.05 kB  Pullay stress =        0.00 kB
 VOLUME and BASIS-vectors are now :
 -----------------------------------------------------------------------------
  energy-cutoff  :      600.00
  volume of cell :      800.86
      direct lattice vectors                 reciprocal lattice vectors
     7.163648758 -0.003614108  0.000337144     0.139592288 -0.002916050 -0.001948797
     0.208942065 10.013652280 -0.017245109     0.000050464  0.099859515 -0.001797615
     0.160049387  0.200882642 11.163745128    -0.000004138  0.000154345  0.089572957
  length of vectors
     7.163649678 10.015846753 11.166699375     0.139636342  0.099875706  0.089573090

VASP's OUTCAR for polymorph S15, relaxed in r2SCAN+D4
  FREE ENERGIE OF THE ION-ELECTRON SYSTEM (eV)
  ---------------------------------------------------
  free  energy   TOTEN  =      -627.16498180 eV
  energy  without entropy=     -627.16498180  energy(sigma->0) =     -627.16498180
  Edisp (eV):   -3.53753
  in kB      -2.40309    -2.13995    -2.08828     0.02525    -0.05412     0.12184
  external pressure =       -2.21 kB  Pullay stress =        0.00 kB
 VOLUME and BASIS-vectors are now :
 -----------------------------------------------------------------------------
  energy-cutoff  :      600.00
  volume of cell :      803.12
      direct lattice vectors                 reciprocal lattice vectors
     7.168024342  0.000057266  0.001113304     0.139508783 -0.002986445 -0.001961973
     0.214190217 10.019626570 -0.021224650    -0.000000525  0.099800412 -0.001754978
     0.161465022  0.196632912 11.181886542    -0.000013891  0.000189731  0.089427212
  length of vectors
     7.168024429 10.021938163 11.184780825     0.139554537  0.099815842  0.089427414

VASP's OUTCAR for polymorph S15, relaxed in r2SCAN+rVV10
  FREE ENERGIE OF THE ION-ELECTRON SYSTEM (eV)
  ---------------------------------------------------
  free  energy   TOTEN  =      -609.67981229 eV
  energy  without entropy=     -609.67981229  energy(sigma->0) =     -609.67981229
  in kB      -2.20145    -2.29271    -2.09696    -0.05202    -0.02620     0.07986
  external pressure =       -2.20 kB  Pullay stress =        0.00 kB
 VOLUME and BASIS-vectors are now :
 -----------------------------------------------------------------------------
  energy-cutoff  :      600.00
  volume of cell :      790.22
      direct lattice vectors                 reciprocal lattice vectors
     7.146400708 -0.011079484 -0.020781390     0.139918730 -0.003209838 -0.002363982
     0.228991770  9.960888360  0.028510655     0.000150740  0.100394016 -0.001687294
     0.191822096  0.186276415 11.100587015     0.000261554 -0.000263860  0.090085234
  length of vectors
     7.146439512  9.963560961 11.103806856     0.139975507  0.100408307  0.090086000

VASP's OUTCAR for polymorph S4, relaxed in r2SCAN+D3(BJ)
  FREE ENERGIE OF THE ION-ELECTRON SYSTEM (eV)
  ---------------------------------------------------
  free  energy   TOTEN  =      -629.00792394 eV
  energy  without entropy=     -629.00792394  energy(sigma->0) =     -629.00792394
 Edisp (eV)   -4.83933
  in kB      -2.31826    -2.31826    -2.04385     0.00000    -0.00000     0.00000
  external pressure =       -2.23 kB  Pullay stress =        0.00 kB
 VOLUME and BASIS-vectors are now :
 -----------------------------------------------------------------------------
  energy-cutoff  :      600.00
  volume of cell :      588.30
      direct lattice vectors                 reciprocal lattice vectors
     8.350626982  0.000000000  0.000000000     0.119751487  0.069138553  0.000000000
    -4.175313491  7.231855104  0.000000000    -0.000000000  0.138277107  0.000000000
     0.000000000  0.000000000  9.741596907     0.000000000  0.000000000  0.102652574
  length of vectors
     8.350626982  8.350626982  9.741596907     0.138277107  0.138277107  0.102652574

VASP's OUTCAR for polymorph S4, relaxed in r2SCAN+D4
  FREE ENERGIE OF THE ION-ELECTRON SYSTEM (eV)
  ---------------------------------------------------
  free  energy   TOTEN  =      -628.86485585 eV
  energy  without entropy=     -628.86485585  energy(sigma->0) =     -628.86485585
  Edisp (eV):   -4.69286
  in kB      -2.20371    -2.20371    -1.88711     0.00000    -0.00000     0.00000
  external pressure =       -2.10 kB  Pullay stress =        0.00 kB
 VOLUME and BASIS-vectors are now :
 -----------------------------------------------------------------------------
  energy-cutoff  :      600.00
  volume of cell :      588.72
      direct lattice vectors                 reciprocal lattice vectors
     8.351909333  0.000000000  0.000000000     0.119733101  0.069127938  0.000000000
    -4.175954667  7.232965653  0.000000000    -0.000000000  0.138255876  0.000000000
     0.000000000  0.000000000  9.745536251     0.000000000  0.000000000  0.102611080
  length of vectors
     8.351909333  8.351909333  9.745536251     0.138255876  0.138255876  0.102611080

VASP's OUTCAR for polymorph S4, relaxed in r2SCAN+rVV10
  FREE ENERGIE OF THE ION-ELECTRON SYSTEM (eV)
  ---------------------------------------------------
  free  energy   TOTEN  =      -612.13680716 eV
  energy  without entropy=     -612.13680716  energy(sigma->0) =     -612.13680716
  in kB      -1.97165    -1.97165    -2.24615     0.00000     0.00000    -0.00000
  external pressure =       -2.06 kB  Pullay stress =        0.00 kB
 VOLUME and BASIS-vectors are now :
 -----------------------------------------------------------------------------
  energy-cutoff  :      600.00
  volume of cell :      588.10
      direct lattice vectors                 reciprocal lattice vectors
     8.350953160 -0.000000000  0.000000000     0.119746810  0.069135853 -0.000000000
    -4.175476580  7.232137582  0.000000000     0.000000000  0.138271706 -0.000000000
     0.000000000  0.000000000  9.737470151    -0.000000000 -0.000000000  0.102696079
  length of vectors
     8.350953160  8.350953160  9.737470151     0.138271706  0.138271706  0.102696079

VASP's OUTCAR for polymorph S5, relaxed in r2SCAN+D3(BJ)
  FREE ENERGIE OF THE ION-ELECTRON SYSTEM (eV)
  ---------------------------------------------------
  free  energy   TOTEN  =      -628.97212157 eV
  energy  without entropy=     -628.97212157  energy(sigma->0) =     -628.97212157
 Edisp (eV)   -4.85554
  in kB      -2.73967    -2.73967    -2.61077     0.00000     0.00000    -0.00000
  external pressure =       -2.70 kB  Pullay stress =        0.00 kB
 VOLUME and BASIS-vectors are now :
 -----------------------------------------------------------------------------
  energy-cutoff  :      600.00
  volume of cell :      586.43
      direct lattice vectors                 reciprocal lattice vectors
    -8.349685621  0.000000000 -0.000000000    -0.119764988 -0.069146348  0.068638158
     4.174842810 -7.231039861  0.000000000    -0.000000000 -0.138292696  0.034319079
     4.174842810  2.410346620  9.712770417    -0.000000000  0.000000000  0.102957236
  length of vectors
     8.349685621  8.349685621 10.843292512     0.154389334  0.142487435  0.102957236

VASP's OUTCAR for polymorph S5, relaxed in r2SCAN+D4
  FREE ENERGIE OF THE ION-ELECTRON SYSTEM (eV)
  ---------------------------------------------------
  free  energy   TOTEN  =      -628.82793169 eV
  energy  without entropy=     -628.82793169  energy(sigma->0) =     -628.82793169
  Edisp (eV):   -4.70781
  in kB      -2.73608    -2.73608    -2.54699    -0.00000     0.00000    -0.00000
  external pressure =       -2.67 kB  Pullay stress =        0.00 kB
 VOLUME and BASIS-vectors are now :
 -----------------------------------------------------------------------------
  energy-cutoff  :      600.00
  volume of cell :      586.85
      direct lattice vectors                 reciprocal lattice vectors
    -8.350982124  0.000000000 -0.000000000    -0.119746395 -0.069135613  0.068609550
     4.175491062 -7.232162666  0.000000000    -0.000000000 -0.138271226  0.034304775
     4.175491062  2.410720889  9.716820348    -0.000000000  0.000000000  0.102914324
  length of vectors
     8.350982124  8.350982124 10.847253039     0.154357385  0.142463152  0.102914324

VASP's OUTCAR for polymorph S5, relaxed in r2SCAN+rVV10
  FREE ENERGIE OF THE ION-ELECTRON SYSTEM (eV)
  ---------------------------------------------------
  free  energy   TOTEN  =      -612.10844512 eV
  energy  without entropy=     -612.10844512  energy(sigma->0) =     -612.10844512
  in kB      -2.39687    -2.39687    -2.68856     0.00000    -0.00000     0.00000
  external pressure =       -2.49 kB  Pullay stress =        0.00 kB
 VOLUME and BASIS-vectors are now :
 -----------------------------------------------------------------------------
  energy-cutoff  :      600.00
  volume of cell :      586.14
      direct lattice vectors                 reciprocal lattice vectors
    -4.174943156  7.231213664  0.000000000    -0.119762110  0.069144686  0.034337420
     4.174943156  7.231213664  0.000000000     0.119762110  0.069144686 -0.068674841
    -4.174943156 -2.410404555 -9.707582302     0.000000000  0.000000000 -0.103012261
  length of vectors
     8.349886311  8.349886311 10.838697091     0.142488628  0.154402669  0.103012261

VASP's OUTCAR for polymorph S6, relaxed in r2SCAN+D3(BJ)
  FREE ENERGIE OF THE ION-ELECTRON SYSTEM (eV)
  ---------------------------------------------------
  free  energy   TOTEN  =      -629.02346477 eV
  energy  without entropy=     -629.02346477  energy(sigma->0) =     -629.02346477
 Edisp (eV)   -4.84284
  in kB      -2.41239    -2.41239    -2.19862     0.00000     0.00000     0.00000
  external pressure =       -2.34 kB  Pullay stress =        0.00 kB
 VOLUME and BASIS-vectors are now :
 -----------------------------------------------------------------------------
  energy-cutoff  :      600.00
  volume of cell :      588.04
      direct lattice vectors                 reciprocal lattice vectors
     8.357544743  0.000000000  0.000000000     0.119652366  0.069081326  0.000000000
    -4.178772372  7.237846061  0.000000000    -0.000000000  0.138162651  0.000000000
     0.000000000  0.000000000  9.721196934     0.000000000  0.000000000  0.102867991
  length of vectors
     8.357544743  8.357544743  9.721196934     0.138162651  0.138162651  0.102867991

VASP's OUTCAR for polymorph S6, relaxed in r2SCAN+D4
  FREE ENERGIE OF THE ION-ELECTRON SYSTEM (eV)
  ---------------------------------------------------
  free  energy   TOTEN  =      -628.88394759 eV
  energy  without entropy=     -628.88394759  energy(sigma->0) =     -628.88394759
  Edisp (eV):   -4.69865
  in kB      -2.47538    -2.47538    -2.23672     0.00000     0.00000     0.00000
  external pressure =       -2.40 kB  Pullay stress =        0.00 kB
 VOLUME and BASIS-vectors are now :
 -----------------------------------------------------------------------------
  energy-cutoff  :      600.00
  volume of cell :      588.56
      direct lattice vectors                 reciprocal lattice vectors
     8.358916665  0.000000000  0.000000000     0.119632728  0.069069987  0.000000000
    -4.179458332  7.239034180  0.000000000    -0.000000000  0.138139975  0.000000000
     0.000000000  0.000000000  9.726524208     0.000000000  0.000000000  0.102811650
  length of vectors
     8.358916665  8.358916665  9.726524208     0.138139975  0.138139975  0.102811650

VASP's OUTCAR for polymorph S6, relaxed in r2SCAN+rVV10
  FREE ENERGIE OF THE ION-ELECTRON SYSTEM (eV)
  ---------------------------------------------------
  free  energy   TOTEN  =      -612.15991103 eV
  energy  without entropy=     -612.15991103  energy(sigma->0) =     -612.15991103
  in kB      -2.13811    -2.13811    -2.33445     0.00000     0.00000    -0.00000
  external pressure =       -2.20 kB  Pullay stress =        0.00 kB
 VOLUME and BASIS-vectors are now :
 -----------------------------------------------------------------------------
  energy-cutoff  :      600.00
  volume of cell :      587.63
      direct lattice vectors                 reciprocal lattice vectors
     8.357369902 -0.000000000  0.000000000     0.119654869  0.069082771 -0.000000000
    -4.178684951  7.237694644  0.000000000     0.000000000  0.138165542 -0.000000000
     0.000000000  0.000000000  9.714758903    -0.000000000 -0.000000000  0.102936162
  length of vectors
     8.357369902  8.357369902  9.714758903     0.138165542  0.138165542  0.102936162

VASP's OUTCAR for polymorph S7, relaxed in r2SCAN+D3(BJ)
  FREE ENERGIE OF THE ION-ELECTRON SYSTEM (eV)
  ---------------------------------------------------
  free  energy   TOTEN  =      -628.99164936 eV
  energy  without entropy=     -628.99164936  energy(sigma->0) =     -628.99164936
 Edisp (eV)   -4.84564
  in kB      -2.39981    -2.39981    -2.07756     0.00000     0.00000     0.00000
  external pressure =       -2.29 kB  Pullay stress =        0.00 kB
 VOLUME and BASIS-vectors are now :
 -----------------------------------------------------------------------------
  energy-cutoff  :      600.00
  volume of cell :      587.71
      direct lattice vectors                 reciprocal lattice vectors
    -4.178257062  7.236953519 -0.000000000    -0.119667123  0.069089845  0.034300226
     4.178257062  7.236953519 -0.000000000     0.119667123  0.069089845 -0.068600453
    -4.178257062 -2.412317840 -9.718108828     0.000000000 -0.000000000 -0.102900679
  length of vectors
     8.356514125  8.356514125 10.849827125     0.142373216  0.154271349  0.102900679

VASP's OUTCAR for polymorph S7, relaxed in r2SCAN+D4
  FREE ENERGIE OF THE ION-ELECTRON SYSTEM (eV)
  ---------------------------------------------------
  free  energy   TOTEN  =      -628.85152925 eV
  energy  without entropy=     -628.85152925  energy(sigma->0) =     -628.85152925
  Edisp (eV):   -4.70121
  in kB      -2.32473    -2.32473    -1.88841     0.00000     0.00000    -0.00000
  external pressure =       -2.18 kB  Pullay stress =        0.00 kB
 VOLUME and BASIS-vectors are now :
 -----------------------------------------------------------------------------
  energy-cutoff  :      600.00
  volume of cell :      588.22
      direct lattice vectors                 reciprocal lattice vectors
    -4.178935339  7.238128329 -0.000000000    -0.119647700  0.069078632  0.034281660
     4.178935339  7.238128329 -0.000000000     0.119647700  0.069078632 -0.068563321
    -4.178935339 -2.412709443 -9.723371915     0.000000000 -0.000000000 -0.102844981
  length of vectors
     8.357870678  8.357870678 10.854889628     0.142346976  0.154234751  0.102844981

VASP's OUTCAR for polymorph S7, relaxed in r2SCAN+rVV10
  FREE ENERGIE OF THE ION-ELECTRON SYSTEM (eV)
  ---------------------------------------------------
  free  energy   TOTEN  =      -612.12852470 eV
  energy  without entropy=     -612.12852470  energy(sigma->0) =     -612.12852470
  in kB      -2.48969    -2.48969    -2.74385     0.00000     0.00000    -0.00000
  external pressure =       -2.57 kB  Pullay stress =        0.00 kB
 VOLUME and BASIS-vectors are now :
 -----------------------------------------------------------------------------
  energy-cutoff  :      600.00
  volume of cell :      587.41
      direct lattice vectors                 reciprocal lattice vectors
    -4.178343650  7.237103493 -0.000000000    -0.119664643  0.069088414  0.034318869
     4.178343650  7.237103493  0.000000000     0.119664643  0.069088414 -0.068637738
    -4.178343650 -2.412367831 -9.712829854     0.000000000 -0.000000000 -0.102956606
  length of vectors
     8.356687300  8.356687300 10.845143520     0.142374929  0.154285368  0.102956606

VASP's OUTCAR for polymorph S8, relaxed in r2SCAN+D3(BJ)
  FREE ENERGIE OF THE ION-ELECTRON SYSTEM (eV)
  ---------------------------------------------------
  free  energy   TOTEN  =      -314.37593252 eV
  energy  without entropy=     -314.37593252  energy(sigma->0) =     -314.37593252
 Edisp (eV)   -2.43837
  in kB      -2.28737    -2.28737    -2.63021     0.00000     0.00000     0.00000
  external pressure =       -2.40 kB  Pullay stress =        0.00 kB
 VOLUME and BASIS-vectors are now :
 -----------------------------------------------------------------------------
  energy-cutoff  :      600.00
  volume of cell :      292.04
      direct lattice vectors                 reciprocal lattice vectors
     4.171936957  2.408668925  4.843719281     0.119848407  0.069194510  0.068817641
    -4.171936957  2.408668925  4.843719281    -0.119848407  0.069194510  0.068817641
     0.000000000 -4.817337851  4.843719281     0.000000000 -0.138389021  0.068817641
  length of vectors
     6.831424481  6.831424481  6.831424481     0.154555455  0.154555455  0.154555455

VASP's OUTCAR for polymorph S8, relaxed in r2SCAN+D4
  FREE ENERGIE OF THE ION-ELECTRON SYSTEM (eV)
  ---------------------------------------------------
  free  energy   TOTEN  =      -314.30153281 eV
  energy  without entropy=     -314.30153281  energy(sigma->0) =     -314.30153281
  Edisp (eV):   -2.36220
  in kB      -2.35105    -2.35105    -2.64079    -0.00000    -0.00000     0.00000
  external pressure =       -2.45 kB  Pullay stress =        0.00 kB
 VOLUME and BASIS-vectors are now :
 -----------------------------------------------------------------------------
  energy-cutoff  :      600.00
  volume of cell :      292.25
      direct lattice vectors                 reciprocal lattice vectors
     4.172598124  2.409050650  4.845694443     0.119829417  0.069183546  0.068789590
    -4.172598124  2.409050650  4.845694443    -0.119829417  0.069183546  0.068789590
     0.000000000 -4.818101301  4.845694443    -0.000000000 -0.138367092  0.068789590
  length of vectors
     6.833363358  6.833363358  6.833363358     0.154523331  0.154523331  0.154523331

VASP's OUTCAR for polymorph S8, relaxed in r2SCAN+rVV10
  FREE ENERGIE OF THE ION-ELECTRON SYSTEM (eV)
  ---------------------------------------------------
  free  energy   TOTEN  =      -305.94667877 eV
  energy  without entropy=     -305.94667877  energy(sigma->0) =     -305.94667877
  in kB      -1.53782    -1.53782    -2.47790     0.00000    -0.00000    -0.00000
  external pressure =       -1.85 kB  Pullay stress =        0.00 kB
 VOLUME and BASIS-vectors are now :
 -----------------------------------------------------------------------------
  energy-cutoff  :      600.00
  volume of cell :      291.88
      direct lattice vectors                 reciprocal lattice vectors
     4.171818695  2.408600646  4.841345627     0.119851805  0.069196472  0.068851381
    -4.171818695  2.408600646  4.841345627    -0.119851805  0.069196472  0.068851381
    -0.000000000 -4.817201293  4.841345627    -0.000000000 -0.138392944  0.068851381
  length of vectors
     6.829645362  6.829645362  6.829645362     0.154573994  0.154573994  0.154573994

VASP's OUTCAR for As2O5, relaxed in r2SCAN+D3(BJ)
  FREE ENERGIE OF THE ION-ELECTRON SYSTEM (eV)
  ---------------------------------------------------
  free  energy   TOTEN  =      -273.93082956 eV
  energy  without entropy=     -273.93082956  energy(sigma->0) =     -273.93082956
 Edisp (eV)   -2.20956
  in kB      -2.16270    -2.32874    -1.68155     0.00000     0.00000     0.00000
  external pressure =       -2.06 kB  Pullay stress =        0.00 kB
 VOLUME and BASIS-vectors are now :
 -----------------------------------------------------------------------------
  energy-cutoff  :      600.00
  volume of cell :      339.42
      direct lattice vectors                 reciprocal lattice vectors
     4.644456282  0.000000000  0.000000000     0.215310456  0.000000000  0.000000000
     0.000000000  8.415285805  0.000000000     0.000000000  0.118831377  0.000000000
     0.000000000  0.000000000  8.684176258     0.000000000  0.000000000  0.115151970
  length of vectors
     4.644456282  8.415285805  8.684176258     0.215310456  0.118831377  0.115151970

VASP's OUTCAR for As2O5, relaxed in r2SCAN+D4
  FREE ENERGIE OF THE ION-ELECTRON SYSTEM (eV)
  ---------------------------------------------------
  free  energy   TOTEN  =      -274.08191522 eV
  energy  without entropy=     -274.08191522  energy(sigma->0) =     -274.08191522
  Edisp (eV):   -2.36108
  in kB      -2.18397    -2.33987    -1.69069     0.00000     0.00000     0.00000
  external pressure =       -2.07 kB  Pullay stress =        0.00 kB
 VOLUME and BASIS-vectors are now :
 -----------------------------------------------------------------------------
  energy-cutoff  :      600.00
  volume of cell :      339.36
      direct lattice vectors                 reciprocal lattice vectors
     4.643991428  0.000000000  0.000000000     0.215332008  0.000000000  0.000000000
     0.000000000  8.415127182  0.000000000     0.000000000  0.118833617  0.000000000
     0.000000000  0.000000000  8.683747416     0.000000000  0.000000000  0.115157656
  length of vectors
     4.643991428  8.415127182  8.683747416     0.215332008  0.118833617  0.115157656

VASP's OUTCAR for As2O5, relaxed in r2SCAN+rVV10
  FREE ENERGIE OF THE ION-ELECTRON SYSTEM (eV)
  ---------------------------------------------------
  free  energy   TOTEN  =      -264.65139633 eV
  energy  without entropy=     -264.65139633  energy(sigma->0) =     -264.65139633
  in kB      -2.78468    -2.58001    -2.56140     0.00000     0.00000     0.00000
  external pressure =       -2.64 kB  Pullay stress =        0.00 kB
 VOLUME and BASIS-vectors are now :
 -----------------------------------------------------------------------------
  energy-cutoff  :      600.00
  volume of cell :      339.05
      direct lattice vectors                 reciprocal lattice vectors
     4.641125026  0.000000000  0.000000000     0.215464999  0.000000000  0.000000000
     0.000000000  8.410004838  0.000000000     0.000000000  0.118905996  0.000000000
     0.000000000  0.000000000  8.686448251     0.000000000  0.000000000  0.115121851
  length of vectors
     4.641125026  8.410004838  8.686448251     0.215464999  0.118905996  0.115121851

VASP's OUTCAR for ErAsO4 (I4_1/a), relaxed in r2SCAN+D3(BJ)
  FREE ENERGIE OF THE ION-ELECTRON SYSTEM (eV)
  ---------------------------------------------------
  free  energy   TOTEN  =      -178.18829746 eV
  energy  without entropy=     -178.18829746  energy(sigma->0) =     -178.18829746
 Edisp (eV)   -1.25318
  in kB      -1.97615    -1.97615    -1.72900     0.00024     0.00000     0.00000
  external pressure =       -1.89 kB  Pullay stress =        0.00 kB
 VOLUME and BASIS-vectors are now :
 -----------------------------------------------------------------------------
  energy-cutoff  :      600.00
  volume of cell :      135.13
      direct lattice vectors                 reciprocal lattice vectors
    -4.944752866  0.000000000  0.000000000    -0.202234576  0.000000000 -0.090468583
     0.000000000  4.944752866  0.000000000    -0.000000000  0.202234576 -0.090468583
     2.472376433 -2.472376433 -5.526780482    -0.000000000  0.000000000 -0.180937166
  length of vectors
     4.944752866  4.944752866  6.539923008     0.221547711  0.221547711  0.180937166

VASP's OUTCAR for ErAsO4 (I4_1/a), relaxed in r2SCAN+D4
  FREE ENERGIE OF THE ION-ELECTRON SYSTEM (eV)
  ---------------------------------------------------
  free  energy   TOTEN  =      -178.03506113 eV
  energy  without entropy=     -178.03506113  energy(sigma->0) =     -178.03506113
  Edisp (eV):   -1.09876
  in kB      -1.96800    -1.96800    -1.63875     0.00026     0.00000     0.00000
  external pressure =       -1.86 kB  Pullay stress =        0.00 kB
 VOLUME and BASIS-vectors are now :
 -----------------------------------------------------------------------------
  energy-cutoff  :      600.00
  volume of cell :      135.25
      direct lattice vectors                 reciprocal lattice vectors
    -4.945815266  0.000000000  0.000000000    -0.202191135  0.000000000 -0.090427861
     0.000000000  4.945815266  0.000000000    -0.000000000  0.202191135 -0.090427861
     2.472907633 -2.472907633 -5.529269347    -0.000000000  0.000000000 -0.180855722
  length of vectors
     4.945815266  4.945815266  6.542427977     0.221491429  0.221491429  0.180855722

VASP's OUTCAR for ErAsO4 (I4_1/a), relaxed in r2SCAN+rVV10
  FREE ENERGIE OF THE ION-ELECTRON SYSTEM (eV)
  ---------------------------------------------------
  free  energy   TOTEN  =      -174.37531240 eV
  energy  without entropy=     -174.37531240  energy(sigma->0) =     -174.37531240
  in kB      -1.49465    -1.49465    -1.73683    -0.00016     0.00000     0.00000
  external pressure =       -1.58 kB  Pullay stress =        0.00 kB
 VOLUME and BASIS-vectors are now :
 -----------------------------------------------------------------------------
  energy-cutoff  :      600.00
  volume of cell :      135.10
      direct lattice vectors                 reciprocal lattice vectors
    -0.000000000 -4.944734001  0.000000000     0.000000000 -0.202235348  0.090487552
    -4.944734001 -0.000000000  0.000000000    -0.202235348  0.000000000 -0.090487552
     2.472367000 -2.472367000 -5.525621920     0.000000000  0.000000000 -0.180975104
  length of vectors
     4.944734001  4.944734001  6.538936823     0.221556162  0.221556162  0.180975104

VASP's OUTCAR for ErAsO4 (I4_1/amd), relaxed in r2SCAN+D3(BJ)
  FREE ENERGIE OF THE ION-ELECTRON SYSTEM (eV)
  ---------------------------------------------------
  free  energy   TOTEN  =      -178.15171084 eV
  energy  without entropy=     -178.15171084  energy(sigma->0) =     -178.15171084
 Edisp (eV)   -1.11813
  in kB      -1.65380    -1.65380    -1.85536    -0.00000     0.00000     0.00000
  external pressure =       -1.72 kB  Pullay stress =        0.00 kB
 VOLUME and BASIS-vectors are now :
 -----------------------------------------------------------------------------
  energy-cutoff  :      600.00
  volume of cell :      151.86
      direct lattice vectors                 reciprocal lattice vectors
    -3.487710766  3.487710766  3.121129045    -0.000000000  0.143360512  0.160198439
     3.487710766 -3.487710766  3.121129045     0.143360512  0.000000000  0.160198439
     3.487710766  3.487710766 -3.121129045     0.143360512  0.143360512  0.000000000
  length of vectors
     5.836925500  5.836925500  5.836925500     0.214978548  0.214978548  0.202742380

VASP's OUTCAR for ErAsO4 (I4_1/amd), relaxed in r2SCAN+D4
  FREE ENERGIE OF THE ION-ELECTRON SYSTEM (eV)
  ---------------------------------------------------
  free  energy   TOTEN  =      -178.02087968 eV
  energy  without entropy=     -178.02087968  energy(sigma->0) =     -178.02087968
  Edisp (eV):   -0.98642
  in kB      -1.57818    -1.57818    -1.79600     0.00000     0.00000     0.00000
  external pressure =       -1.65 kB  Pullay stress =        0.00 kB
 VOLUME and BASIS-vectors are now :
 -----------------------------------------------------------------------------
  energy-cutoff  :      600.00
  volume of cell :      151.97
      direct lattice vectors                 reciprocal lattice vectors
    -3.488573371  3.488573371  3.121738078    -0.000000000  0.143325064  0.160167185
     3.488573371 -3.488573371  3.121738078     0.143325064  0.000000000  0.160167185
     3.488573371  3.488573371 -3.121738078     0.143325064  0.143325064  0.000000000
  length of vectors
     5.838282021  5.838282021  5.838282021     0.214931619  0.214931619  0.202692249

VASP's OUTCAR for ErAsO4 (I4_1/amd), relaxed in r2SCAN+rVV10
  FREE ENERGIE OF THE ION-ELECTRON SYSTEM (eV)
  ---------------------------------------------------
  free  energy   TOTEN  =      -174.27232516 eV
  energy  without entropy=     -174.27232516  energy(sigma->0) =     -174.27232516
  in kB      -2.50454    -2.50454    -2.41408    -0.00000     0.00000     0.00000
  external pressure =       -2.47 kB  Pullay stress =        0.00 kB
 VOLUME and BASIS-vectors are now :
 -----------------------------------------------------------------------------
  energy-cutoff  :      600.00
  volume of cell :      151.82
      direct lattice vectors                 reciprocal lattice vectors
    -3.486444860  3.486444860  3.122483023     0.000000000  0.143412565  0.160128973
     3.486444860 -3.486444860  3.122483023     0.143412565  0.000000000  0.160128973
     3.486444860  3.486444860 -3.122483023     0.143412565  0.143412565  0.000000000
  length of vectors
     5.836137058  5.836137058  5.836137058     0.214961512  0.214961512  0.202815994
